# The linear electro-optic effect: Rb9Ca5Sn4H27, polymorph S10

The nominal charges in Rb9Ca5Sn4H27 are Rb +1, Ca +2, Sn +2 and H -1.

The modes are from r²SCAN+rVV10, and the response to a field from r²SCAN, in our DFT code.

A field changes the inverse of ε∞ by r times the field, which is the linear electro-optic effect. In a field too fast for the crystal to change its shape, r has two parts. The electrons' is −4d/n⁴ along a principal axis, from the second-harmonic tensor d that was calculated with the piezoelectricity. In pm/V, with the light's pairs xx, yy, zz, yz, xz and xy as rows and the field along x, y and z as columns, it is:

```
-0.335  -0.099  -0.046
 0.135   2.701   0.462
 0.117   0.883  -0.078
 0.098   0.520   0.756
-0.042   0.116   0.119
-0.077   0.146   0.099
```

The ions' part comes from modes that both carry a dipole p and have a Raman tensor R. A field E moves the mode by p·E/ω², which changes ε∞ by 4πR/V times that. The dipoles and tensors are those calculated for the infrared and Raman spectra. Each mode gives the following to r₂₂, the largest entry of the whole, and to its own largest entry, in pm/V:

| cm⁻¹ | Symmetry | Size of p (e/√amu) | Size of R (Å²/√amu) | To r₂₂ | Its largest |
| --- | --- | --- | --- | --- | --- |
| 24.1 | A | 0.0939 | 0.340 | -1.0624 | 1.0624 |
| 27.0 | A | 0.0543 | 0.143 | 0.0190 | 0.1421 |
| 27.9 | A | 0.0705 | 0.327 | 0.3676 | 0.3676 |
| 29.0 | A | 0.0521 | 0.411 | 0.0842 | 0.4282 |
| 30.2 | A | 0.0700 | 0.261 | 0.0609 | 0.3485 |
| 33.8 | A | 0.0810 | 0.532 | -0.0007 | 0.7259 |
| 35.7 | A | 0.0976 | 0.694 | -0.0713 | 0.7117 |
| 41.5 | A | 0.1095 | 0.466 | 0.2640 | 0.3211 |
| 44.4 | A | 0.1000 | 0.657 | -0.0739 | 0.6527 |
| 45.2 | A | 0.0915 | 0.800 | -0.2502 | 0.3942 |
| 47.3 | A | 0.0626 | 0.812 | -0.0016 | 0.4257 |
| 48.3 | A | 0.0497 | 0.575 | 0.0350 | 0.2224 |
| 52.0 | A | 0.1690 | 0.775 | 0.2245 | 0.5748 |
| 52.7 | A | 0.0340 | 0.696 | -0.0920 | 0.1189 |
| 54.9 | A | 0.0396 | 0.242 | -0.0426 | 0.0426 |
| 57.1 | A | 0.0608 | 0.838 | 0.0027 | 0.2712 |
| 57.7 | A | 0.1062 | 0.382 | -0.1732 | 0.1732 |
| 60.8 | A | 0.0528 | 0.391 | 0.0818 | 0.0818 |
| 61.0 | A | 0.0781 | 0.771 | -0.0484 | 0.2365 |
| 63.2 | A | 0.0335 | 0.307 | 0.0102 | 0.0449 |
| 68.1 | A | 0.1117 | 0.921 | 0.0370 | 0.3679 |
| 69.6 | A | 0.1263 | 0.575 | -0.0223 | 0.2373 |
| 70.2 | A | 0.0950 | 0.833 | 0.0116 | 0.2370 |
| 71.5 | A | 0.1090 | 1.160 | 0.0925 | 0.3698 |
| 72.7 | A | 0.1467 | 0.731 | -0.0064 | 0.3396 |
| 73.1 | A | 0.0610 | 0.665 | 0.0292 | 0.1084 |
| 76.2 | A | 0.1171 | 0.683 | -0.2378 | 0.2378 |
| 77.4 | A | 0.1593 | 0.575 | -0.0059 | 0.2934 |
| 80.3 | A | 0.1578 | 0.280 | 0.0502 | 0.0609 |
| 81.6 | A | 0.1704 | 0.529 | -0.0590 | 0.2015 |
| 83.5 | A | 0.0457 | 0.701 | -0.0068 | 0.0513 |
| 86.0 | A | 0.0443 | 0.704 | 0.0190 | 0.0486 |
| 86.8 | A | 0.1279 | 1.220 | 0.0249 | 0.3456 |
| 88.1 | A | 0.1288 | 0.763 | 0.0195 | 0.2338 |
| 89.4 | A | 0.1243 | 1.748 | -0.1964 | 0.4981 |
| 93.6 | A | 0.0858 | 1.056 | -0.0034 | 0.1643 |
| 97.4 | A | 0.0940 | 1.390 | -0.0023 | 0.2621 |
| 112.5 | A | 0.4289 | 0.369 | -0.0541 | 0.1832 |
| 116.7 | A | 0.3567 | 0.493 | -0.0212 | 0.2030 |
| 135.1 | A | 0.0292 | 0.332 | -0.0055 | 0.0090 |
| 138.9 | A | 0.1359 | 4.876 | 0.7047 | 0.7047 |
| 140.5 | A | 0.0848 | 1.184 | -0.1085 | 0.1085 |
| 146.4 | A | 0.0421 | 0.409 | -0.0085 | 0.0160 |
| 149.2 | A | 0.0275 | 3.260 | 0.0740 | 0.0740 |
| 154.9 | A | 0.1310 | 0.991 | -0.1068 | 0.1068 |
| 161.6 | A | 0.0438 | 0.696 | 0.0169 | 0.0214 |
| 176.1 | A | 0.0413 | 3.079 | 0.0460 | 0.0579 |
| 177.3 | A | 0.0916 | 0.377 | 0.0033 | 0.0189 |
| 195.8 | A | 0.1346 | 2.018 | 0.0088 | 0.0966 |
| 201.1 | A | 0.1912 | 0.516 | -0.0099 | 0.0375 |
| 204.8 | A | 0.2635 | 0.900 | -0.0078 | 0.1012 |
| 207.2 | A | 0.0673 | 0.485 | -0.0005 | 0.0101 |
| 215.1 | A | 0.0361 | 0.395 | 0.0010 | 0.0036 |
| 221.0 | A | 0.0781 | 2.615 | 0.0574 | 0.0574 |
| 228.3 | A | 0.0970 | 1.616 | -0.0024 | 0.0404 |
| 231.6 | A | 0.1768 | 0.349 | 0.0016 | 0.0288 |
| 254.2 | A | 0.0225 | 0.425 | 0.0006 | 0.0028 |
| 291.2 | A | 0.2505 | 1.691 | -0.0110 | 0.0818 |
| 299.7 | A | 0.1105 | 2.990 | 0.0158 | 0.0532 |
| 314.8 | A | 0.2122 | 2.157 | -0.0078 | 0.0490 |
| 326.2 | A | 0.4740 | 0.884 | -0.0238 | 0.0663 |
| 369.6 | A | 1.0020 | 2.601 | -0.0410 | 0.3346 |
| 401.0 | A | 0.3344 | 0.754 | 0.0052 | 0.0304 |
| 412.1 | A | 0.2360 | 1.894 | 0.0068 | 0.0787 |
| 415.3 | A | 0.3026 | 2.583 | 0.0421 | 0.1097 |
| 421.6 | A | 0.6295 | 0.724 | 0.0088 | 0.0341 |
| 425.7 | A | 0.4846 | 2.773 | 0.0632 | 0.1326 |
| 450.2 | A | 0.5257 | 3.374 | -0.0480 | 0.1362 |
| 457.8 | A | 0.7772 | 2.272 | 0.0797 | 0.1778 |
| 464.0 | A | 0.9618 | 3.255 | 0.2418 | 0.2418 |
| 469.4 | A | 1.1874 | 3.193 | -0.2597 | 0.2597 |
| 488.4 | A | 0.8442 | 2.107 | 0.0072 | 0.1691 |
| 490.7 | A | 0.7212 | 2.401 | 0.0931 | 0.0931 |
| 505.8 | A | 0.4023 | 3.905 | 0.0733 | 0.1640 |
| 511.9 | A | 0.5835 | 0.799 | -0.0020 | 0.0287 |
| 528.5 | A | 0.8185 | 1.456 | -0.0002 | 0.1090 |
| 535.2 | A | 0.6908 | 3.642 | 0.1503 | 0.1618 |
| 549.8 | A | 0.5753 | 1.615 | -0.0380 | 0.0466 |
| 562.8 | A | 0.2945 | 4.019 | 0.0458 | 0.0593 |
| 564.4 | A | 1.7807 | 1.224 | -0.0418 | 0.1372 |
| 569.3 | A | 1.4364 | 4.065 | 0.1081 | 0.4383 |
| 573.6 | A | 0.9450 | 0.891 | 0.0419 | 0.0419 |
| 582.0 | A | 0.3723 | 3.656 | 0.0078 | 0.0525 |
| 586.2 | A | 0.9081 | 2.032 | 0.0269 | 0.1210 |
| 598.8 | A | 1.2613 | 8.427 | 0.5505 | 0.5505 |
| 614.1 | A | 0.8073 | 5.305 | 0.2689 | 0.2689 |
| 616.6 | A | 0.4546 | 3.572 | 0.0157 | 0.0491 |
| 630.0 | A | 0.4900 | 4.020 | -0.0254 | 0.1085 |
| 636.0 | A | 1.6551 | 1.192 | 0.0818 | 0.0818 |
| 685.6 | A | 1.6160 | 1.575 | -0.0128 | 0.0740 |
| 696.9 | A | 1.9148 | 1.536 | 0.0114 | 0.0920 |
| 713.3 | A | 0.6913 | 4.019 | 0.0206 | 0.1124 |
| 741.4 | A | 0.4492 | 1.346 | -0.0049 | 0.0129 |
| 745.7 | A | 0.4848 | 2.051 | 0.0010 | 0.0377 |
| 755.2 | A | 0.9253 | 2.110 | -0.0016 | 0.0603 |
| 757.2 | A | 0.9232 | 3.415 | -0.0019 | 0.0788 |
| 762.5 | A | 0.3263 | 2.687 | 0.0115 | 0.0264 |
| 771.7 | A | 0.5628 | 2.956 | -0.0086 | 0.0571 |
| 775.0 | A | 0.6657 | 2.247 | -0.0329 | 0.0359 |
| 788.1 | A | 0.7462 | 1.611 | -0.0003 | 0.0255 |
| 792.5 | A | 0.5554 | 1.593 | -0.0021 | 0.0343 |
| 793.4 | A | 0.3267 | 1.956 | -0.0095 | 0.0206 |
| 806.3 | A | 0.9506 | 1.861 | -0.0271 | 0.0309 |
| 818.9 | A | 1.3490 | 0.582 | 0.0147 | 0.0176 |
| 831.0 | A | 0.2702 | 0.863 | 0.0011 | 0.0044 |
| 839.0 | A | 1.4458 | 0.846 | 0.0068 | 0.0473 |
| 863.8 | A | 1.6373 | 1.534 | 0.0012 | 0.0765 |
| 880.1 | A | 0.6162 | 1.259 | 0.0081 | 0.0140 |
| 886.4 | A | 0.8001 | 1.347 | -0.0001 | 0.0270 |
| 908.3 | A | 1.3738 | 1.478 | 0.0048 | 0.0549 |
| 922.1 | A | 0.7354 | 1.488 | 0.0021 | 0.0206 |
| 948.5 | A | 1.0169 | 1.329 | -0.0084 | 0.0271 |
| 954.8 | A | 1.1204 | 1.033 | 0.0045 | 0.0216 |
| 975.8 | A | 0.6363 | 2.460 | 0.0053 | 0.0471 |
| 1012.7 | A | 0.5771 | 4.918 | 0.0010 | 0.0483 |
| 1036.0 | A | 0.7191 | 2.912 | -0.0222 | 0.0428 |
| 1069.4 | A | 0.2798 | 0.911 | 0.0013 | 0.0039 |
| 1119.0 | A | 0.7615 | 0.805 | 0.0002 | 0.0158 |
| 1121.9 | A | 0.7047 | 2.172 | -0.0053 | 0.0233 |
| 1189.2 | A | 0.4822 | 0.970 | -0.0038 | 0.0061 |
| 1207.1 | A | 0.9030 | 1.032 | 0.0081 | 0.0120 |
| 1251.3 | A | 0.8084 | 1.808 | 0.0008 | 0.0275 |
| 1488.7 | A | 1.3373 | 7.882 | 0.0004 | 0.1516 |
| 1499.0 | A | 1.0621 | 8.809 | -0.0004 | 0.1000 |
| 1520.8 | A | 0.7585 | 9.131 | -0.0058 | 0.0668 |
| 1550.2 | A | 0.8477 | 9.168 | 0.0016 | 0.0919 |
| 1557.6 | A | 1.1265 | 16.435 | 0.0037 | 0.2258 |
| 1580.6 | A | 1.3077 | 12.663 | -0.0003 | 0.2349 |
| 1588.9 | A | 1.0904 | 9.873 | 0.0018 | 0.0844 |
| 1617.9 | A | 1.1029 | 15.281 | 0.0300 | 0.0996 |
| 4214.4 | A | 0.4714 | 45.621 | -0.0226 | 0.0226 |
| 4233.1 | A | 0.2622 | 24.735 | 0.0025 | 0.0052 |

Together with the electrons' part, the tensor at zero strain is:

```
 0.497  -0.487  -0.481
 0.597   3.777   0.331
 0.493   1.717  -0.797
 0.446   1.282   1.069
 0.437  -0.112   0.071
-1.773   1.111   0.501
```

So r₂₂ is 2.701 from the electrons plus 1.076 from the ions, or 3.777 pm/V. The bound on d gives an error of 0.097, an error of 1.1 Å² in each atom's Raman slopes 1.346, the tests of the frequencies 0.002 and the error of ε∞ 0.057, which is 1.351 in quadrature. A slow field also strains the crystal, which adds a part that isn't included. The light's frequency is taken as zero.

The error bars are numerical, and rounded up. They leave out the functional's own error, which is usually the larger, and all effects of temperature.
